# A swap for F1-1: Li18ScAlCrGa2FeP12

Its self-consistent runs, the preliminary ones and those for corrections included. Energies and band edges depend on the cutoff and k-points, and different programs and functionals share no zero. A gap that is reported also takes in k-points off these meshes
| Program | Functional | Cutoff (eV) | Cell | Å³/atom | k-points | Energy (eV) | Band edges on its mesh (eV) | Pressure (GPa) | Largest force (eV/Å) |
| --- | --- | --- | --- | --- | --- | --- | --- | --- | --- |
| Our DFT code | r2scan+rvv10 (spin) | 500 | Li18Sc1Cr1Fe1Ga2Al1P12 | 16.377 | 10 | −30947.72136 |  | 0.296 | 0.1761 |
| Our DFT code | r2scan+rvv10 (spin) | 500 | Li18Sc1Cr1Fe1Ga2Al1P12 | 16.455 | 16 | −30947.73594 | 5.0099 5.6583 | 0.005 | 0.0042 |
| Our DFT code | r2scan+rvv10 (spin) | 500 | Li18Sc1Cr1Fe1Ga2Al1P12 | 16.455 | 34 | −30947.73592 | 5.0481 5.6104 | 0.005 | 0.0041 |
| Our DFT code | r2scan+rvv10 (spin) | 500 | Li18Sc1Cr1Fe1Ga2Al1P12 | 16.455 | 27 | −30947.73593 | 5.0457 5.6481 | 0.005 | 0.0041 |
| Our DFT code | r2scan+rvv10 (spin) | 500 | Li36Sc2Cr2Fe2Al2Ga4P24 | 16.455 | 8 | −61895.46921 | 5.0449 5.6270 | 0.012 | 0.0144 |
| Our DFT code | r2scan+rvv10 (spin) | 500 | Li36Al2Sc2Cr2Fe2Ga4P24 | 16.455 | 6 | −61895.41907 | 5.0529 5.6250 | 0.023 | 0.0061 |
| Our DFT code | r2scan+rvv10 (spin) | 500 | Li36Sc2Cr2Fe2Ga4Al2P24 | 16.455 | 8 | −61895.27926 | 5.0442 5.6073 | 0.072 | 0.0114 |
| Our DFT code | r2scan+rvv10 (spin) | 500 | Li18Sc1Cr1Fe1Ga2Al1P12 | 16.455 | 26 | −30947.73591 | 5.0396 5.6104 | 0.005 | 0.0041 |
| Our DFT code | r2scan+rvv10 (spin) | 500 | Li18Sc1Cr1Fe1Ga2Al1P12 | 16.455 | 27 | −30947.73593 | 5.0457 5.6481 |  |  |
| Our DFT code | r2scan+rvv10 (spin) | 500 | Li18Sc1Cr1Fe1Ga2Al1P12 | 16.455 | 12 | −30947.73565 | 5.0481 5.6105 | 0.005 | 0.0040 |
| Our DFT code | r2scan+rvv10 (spin) | 500 | Li36Sc2Cr2Fe2Al2Ga4P24 | 16.455 | 19 | −61895.46975 | 5.0370 5.6269 | 0.012 | 0.0144 |
| Our DFT code | r2scan+rvv10 (spin) | 500 | Li36Al2Sc2Cr2Fe2Ga4P24 | 16.455 | 14 | −61895.41963 | 5.0414 5.6256 | 0.023 | 0.0060 |
| Our DFT code | r2scan+rvv10 (spin) | 500 | Li36Sc2Cr2Fe2Ga4Al2P24 | 16.455 | 8 | −61895.47124 | 5.0475 5.6100 | 0.003 | 0.0110 |
